# Charges and bonding: Fr3Pd5, polymorph S116

Calculated with VASP (r²SCAN+rVV10 and r²SCAN).

Fr3Pd5 is treated as an alloy, with no charges.

Charges and bonding of Fr3Pd5 in polymorph S116
Structure: S116 (P1), 16 atoms
Method: Bader basins of the density in r²SCAN with rVV10, by critic2

Bader charges (e) and basin volumes (Å³), as each element's mean (± is the change with lighter settings, and at least 0.01)
Fr: +0.58 ± 0.01, volume 56.0, sites from +0.58 to +0.59
Pd: -0.35 ± 0.01, volume 22.9, sites from -0.36 to -0.34

Hirshfeld charges (e), as each element's mean
Fr +0.11, Pd -0.07

Least density on the line between neighbours (e/Å³), as a mean, with their mean distance and the ELF there
Pd–Pd: 0.36 at 2.64 Å, ELF 0.22
Fr–Pd: 0.10 at 3.59 Å, ELF 0.08
Fr–Fr: 0.02 at 4.52 Å, ELF 0.02

Range of the smooth density's electrostatic energy at the nuclei, among each element's sites (eV; not core levels: no exchange, correlation or one-centre terms)
Fr 0.04, Pd 0.05

Wall time and hardware
Rough PBE steps, only to start the orbitals (for the charges), in VASP at 600 eV, 16 atoms of S116 (P1), 50 k-points, 132 bands: 398 s on 16 CPU cores (AMD EPYC)
r²SCAN+rVV10, self-consistent (for the charges), in VASP at 600 eV, 16 atoms of S116 (P1), 50 k-points, 132 bands: 682 s on 16 CPU cores (AMD EPYC)
r²SCAN+rVV10, ELF of converged orbitals (for the charges), in VASP at 600 eV, 16 atoms of S116 (P1), 50 k-points, 132 bands: 11 s on 16 CPU cores (AMD EPYC)
Rough PBE steps, only to start the orbitals (for the charges' error bars), in VASP at 500 eV, 16 atoms of S116 (P1), 16 k-points, 132 bands: 83 s on 16 CPU cores (AMD EPYC)
r²SCAN, self-consistent (for the charges' error bars), in VASP at 500 eV, 16 atoms of S116 (P1), 16 k-points, 132 bands: 165 s on 16 CPU cores (AMD EPYC)
Bader basins in critic2, 16 atoms of S116 (P1), grid 72×160×192: 4.1 s with 16 CPU threads (AMD EPYC)
Hirshfeld charges in critic2, 16 atoms of S116 (P1), grid 72×160×192: 13.0 s with 16 CPU threads (AMD EPYC)
